# A search for the first reaction for S1: HgXe2F6

Its self-consistent runs, the preliminary ones and those for corrections included. Energies and band edges depend on the cutoff and k-points, and different programs and functionals share no zero
| Program | Functional | Cutoff (eV) | Cell | Å³/atom | k-points | Energy (eV) | Pressure (GPa) | Largest force (eV/Å) |
| --- | --- | --- | --- | --- | --- | --- | --- | --- |
| VASP | r2scan+rvv10 (spin) | 500 | Hg4F8 | 13.007 | 12 | −237.03781 |  | 0.0681 |
| VASP | r2scan+rvv10 | 600 | Hg4F8 | 12.721 | 10 | −237.05006 | 0.103 | 0.0064 |
| VASP | r2scan+rvv10 | 600 | Hg4F8 | 12.721 | 36 | −237.05403 | 0.088 | 0.0061 |
| VASP | r2scan+rvv10 (spin) | 500 | Xe1F2 | 21.201 | 12 | −30.94850 |  | 0.0185 |
| VASP | r2scan+rvv10 | 600 | Xe1F2 | 20.193 | 12 | −30.93841 | 0.003 | 0.0066 |
| VASP | r2scan+rvv10 | 600 | Xe1F2 | 20.193 | 40 | −30.93854 | −0.004 | 0.0087 |
| VASP | r2scan+rvv10 (spin) | 500 | Hg1F2 | 14.206 | 10 | −59.24283 |  | 0.0000 |
| VASP | r2scan+rvv10 | 600 | Hg1F2 | 14.057 | 8 | −59.24076 | 0.031 | 0.0000 |
| VASP | r2scan+rvv10 | 600 | Hg1F2 | 14.057 | 29 | −59.24257 | −0.012 | 0.0000 |
| VASP | r2scan+rvv10 (spin) | 500 | F2H2 | 8.729 | 34 | −19.13009 |  | 0.0816 |
| VASP | r2scan+rvv10 | 600 | F2H2 | 8.233 | 24 | −19.13858 | 0.002 | 0.0064 |
| VASP | r2scan+rvv10 | 600 | F2H2 | 8.233 | 111 | −19.13857 | −0.187 | 0.0071 |
| VASP | r2scan+rvv10 (spin) | 500 | Hg2F8H4 | 10.973 | 12 | −156.73158 |  | 0.0367 |
| VASP | r2scan+rvv10 | 600 | Hg2F8H4 | 10.721 | 8 | −156.74213 | −0.077 | 0.0087 |
| VASP | r2scan+rvv10 | 600 | Hg2F8H4 | 10.721 | 37 | −156.74285 | −0.114 | 0.0090 |
| VASP | r2scan+rvv10 | 600 | F1H1 | 975.000 | 1 | −9.02222 | 0.001 | 0.0003 |
| VASP | r2scan+rvv10 | 600 | F1H1 | 975.000 | 1 | −9.02222 | 0.001 | 0.0004 |
